# Phonons of S6 in DFT: Sn2B2OF8

Calculated with VASP (r²SCAN+rVV10) and phonopy.

## The displacements

| Run | Atom | Displacement (Å) | Energy above the undisplaced cell (meV) | Restoring force over displacement (eV/Å²) | Electronic steps |
| --- | --- | --- | --- | --- | --- |
| 1 | B 1 | −0.0031 0.0170 0.0100 | 7.48 | 38.894 | 12 |
| 2 | B 1 | 0.0014 0.0010 −0.0199 | 7.05 | 34.526 | 12 |
| 3 | B 1 | −0.0167 −0.0110 −0.0002 | 6.17 | 31.016 | 12 |
| 4 | B 8 | −0.0031 0.0170 0.0100 | 7.20 | 36.566 | 12 |
| 5 | B 8 | 0.0014 0.0010 −0.0199 | 6.74 | 33.798 | 12 |
| 6 | B 8 | −0.0167 −0.0110 −0.0002 | 6.21 | 31.121 | 12 |
| 7 | O 15 | −0.0031 0.0170 0.0100 | 4.76 | 23.007 | 12 |
| 8 | O 15 | 0.0014 0.0010 −0.0199 | 7.20 | 35.363 | 12 |
| 9 | O 15 | −0.0167 −0.0110 −0.0002 | 2.24 | 11.676 | 12 |
| 10 | F 22 | −0.0031 0.0170 0.0100 | 5.59 | 26.207 | 11 |
| 11 | F 22 | 0.0014 0.0010 −0.0199 | 1.52 | 7.976 | 12 |
| 12 | F 22 | −0.0167 −0.0110 −0.0002 | 2.35 | 12.065 | 12 |
| 13 | F 29 | −0.0031 0.0170 0.0100 | 0.90 | 4.052 | 12 |
| 14 | F 29 | 0.0014 0.0010 −0.0199 | 1.15 | 7.615 | 12 |
| 15 | F 29 | −0.0167 −0.0110 −0.0002 | 1.11 | 4.683 | 10 |
| 16 | F 36 | −0.0031 0.0170 0.0100 | 0.50 | 2.871 | 12 |
| 17 | F 36 | 0.0014 0.0010 −0.0199 | 1.45 | 5.970 | 13 |
| 18 | F 36 | −0.0167 −0.0110 −0.0002 | 1.06 | 5.366 | 12 |
| 19 | F 43 | −0.0031 0.0170 0.0100 | 2.74 | 14.734 | 11 |
| 20 | F 43 | 0.0014 0.0010 −0.0199 | 3.08 | 14.999 | 10 |
| 21 | F 43 | −0.0167 −0.0110 −0.0002 | 3.03 | 14.610 | 12 |
| 22 | F 50 | −0.0031 0.0170 0.0100 | 1.40 | 7.526 | 10 |
| 23 | F 50 | 0.0014 0.0010 −0.0199 | 2.12 | 9.870 | 11 |
| 24 | F 50 | −0.0167 −0.0110 −0.0002 | 4.55 | 23.122 | 10 |
| 25 | F 57 | −0.0031 0.0170 0.0100 | 4.11 | 19.198 | 11 |
| 26 | F 57 | 0.0014 0.0010 −0.0199 | 2.55 | 13.444 | 12 |
| 27 | F 57 | −0.0167 −0.0110 −0.0002 | 1.53 | 7.778 | 11 |
| 28 | F 64 | −0.0031 0.0170 0.0100 | 1.26 | 7.124 | 12 |
| 29 | F 64 | 0.0014 0.0010 −0.0199 | 2.43 | 13.312 | 13 |
| 30 | F 64 | −0.0167 −0.0110 −0.0002 | 3.78 | 17.100 | 12 |
| 31 | F 71 | −0.0031 0.0170 0.0100 | 2.18 | 10.035 | 12 |
| 32 | F 71 | 0.0014 0.0010 −0.0199 | 1.08 | 5.849 | 12 |
| 33 | F 71 | −0.0167 −0.0110 −0.0002 | 2.55 | 13.614 | 11 |
| 34 | Sn 78 | −0.0031 0.0170 0.0100 | 0.93 | 4.353 | 12 |
| 35 | Sn 78 | 0.0014 0.0010 −0.0199 | 2.04 | 10.573 | 12 |
| 36 | Sn 78 | −0.0167 −0.0110 −0.0002 | 1.13 | 5.798 | 11 |
| 37 | Sn 85 | −0.0031 0.0170 0.0100 | 1.44 | 7.695 | 12 |
| 38 | Sn 85 | 0.0014 0.0010 −0.0199 | 2.67 | 12.417 | 12 |
| 39 | Sn 85 | −0.0167 −0.0110 −0.0002 | 1.17 | 6.109 | 11 |
| 40 | B 1 | 0.0031 −0.0170 −0.0100 | 7.48 | 35.926 | 12 |
| 41 | B 1 | −0.0014 −0.0010 0.0199 | 6.39 | 32.668 | 12 |
| 42 | B 1 | 0.0167 0.0110 0.0002 | 6.11 | 30.333 | 11 |
| 43 | B 8 | 0.0031 −0.0170 −0.0100 | 7.29 | 35.838 | 11 |
| 44 | B 8 | −0.0014 −0.0010 0.0199 | 6.75 | 33.596 | 12 |
| 45 | B 8 | 0.0167 0.0110 0.0002 | 6.53 | 32.565 | 12 |
| 46 | O 15 | 0.0031 −0.0170 −0.0100 | 4.48 | 23.161 | 12 |
| 47 | O 15 | −0.0014 −0.0010 0.0199 | 7.37 | 37.524 | 12 |
| 48 | O 15 | 0.0167 0.0110 0.0002 | 2.39 | 11.458 | 13 |
| 49 | F 22 | 0.0031 −0.0170 −0.0100 | 5.56 | 29.618 | 12 |
| 50 | F 22 | −0.0014 −0.0010 0.0199 | 1.66 | 7.893 | 13 |
| 51 | F 22 | 0.0167 0.0110 0.0002 | 2.40 | 11.616 | 12 |
| 52 | F 29 | 0.0031 −0.0170 −0.0100 | 0.70 | 3.977 | 12 |
| 53 | F 29 | −0.0014 −0.0010 0.0199 | 1.80 | 7.072 | 12 |
| 54 | F 29 | 0.0167 0.0110 0.0002 | 0.75 | 4.599 | 12 |
| 55 | F 36 | 0.0031 −0.0170 −0.0100 | 0.64 | 2.825 | 12 |
| 56 | F 36 | −0.0014 −0.0010 0.0199 | 1.04 | 6.449 | 12 |
| 57 | F 36 | 0.0167 0.0110 0.0002 | 1.16 | 5.661 | 11 |
| 58 | F 43 | 0.0031 −0.0170 −0.0100 | 3.00 | 13.859 | 10 |
| 59 | F 43 | −0.0014 −0.0010 0.0199 | 3.10 | 15.917 | 12 |
| 60 | F 43 | 0.0167 0.0110 0.0002 | 3.02 | 15.507 | 10 |
| 61 | F 50 | 0.0031 −0.0170 −0.0100 | 1.61 | 7.470 | 11 |
| 62 | F 50 | −0.0014 −0.0010 0.0199 | 1.90 | 10.126 | 12 |
| 63 | F 50 | 0.0167 0.0110 0.0002 | 4.25 | 20.838 | 12 |
| 64 | F 57 | 0.0031 −0.0170 −0.0100 | 3.92 | 20.977 | 12 |
| 65 | F 57 | −0.0014 −0.0010 0.0199 | 2.71 | 12.775 | 11 |
| 66 | F 57 | 0.0167 0.0110 0.0002 | 1.60 | 7.797 | 12 |
| 67 | F 64 | 0.0031 −0.0170 −0.0100 | 1.59 | 7.176 | 11 |
| 68 | F 64 | −0.0014 −0.0010 0.0199 | 2.75 | 12.572 | 12 |
| 69 | F 64 | 0.0167 0.0110 0.0002 | 3.35 | 18.577 | 12 |
| 70 | F 71 | 0.0031 −0.0170 −0.0100 | 1.80 | 9.840 | 12 |
| 71 | F 71 | −0.0014 −0.0010 0.0199 | 1.25 | 5.776 | 10 |
| 72 | F 71 | 0.0167 0.0110 0.0002 | 2.82 | 13.202 | 12 |
| 73 | Sn 78 | 0.0031 −0.0170 −0.0100 | 0.82 | 4.321 | 12 |
| 74 | Sn 78 | −0.0014 −0.0010 0.0199 | 2.03 | 9.778 | 12 |
| 75 | Sn 78 | 0.0167 0.0110 0.0002 | 1.27 | 6.180 | 10 |
| 76 | Sn 85 | 0.0031 −0.0170 −0.0100 | 1.54 | 7.110 | 12 |
| 77 | Sn 85 | −0.0014 −0.0010 0.0199 | 2.47 | 13.158 | 12 |
| 78 | Sn 85 | 0.0167 0.0110 0.0002 | 1.21 | 5.853 | 12 |

## The run that the report quotes

```
DAV:   6    -0.890191708246E+03   -0.21287E-02   -0.11296E-02  1632   0.421E-01    0.814E-02
DAV:   7    -0.890191944192E+03   -0.23595E-03   -0.12663E-03  1560   0.175E-01    0.427E-02
DAV:   8    -0.890191941093E+03    0.30991E-05   -0.28712E-04  1536   0.916E-02    0.266E-02
DAV:   9    -0.890191890190E+03    0.50903E-04   -0.12333E-04  1336   0.541E-02    0.889E-03
DAV:  10    -0.890191877777E+03    0.12412E-04   -0.20775E-05   928   0.303E-02    0.448E-03
DAV:  11    -0.890191884850E+03   -0.70729E-05   -0.17695E-06   600   0.229E-02    0.144E-03
DAV:  12    -0.890191884214E+03    0.63604E-06   -0.14970E-06   576   0.149E-02
   1 F= -.89019188E+03 E0= -.89019188E+03  d E =-.862720E-13
```

```
  FREE ENERGIE OF THE ION-ELECTRON SYSTEM (eV)
  ---------------------------------------------------
  free  energy   TOTEN  =      -890.19188421 eV

  energy  without entropy=     -890.19188421  energy(sigma->0) =     -890.19188421
 POSITION                                       TOTAL-FORCE (eV/Angst)
 -----------------------------------------------------------------------------------
     -7.51631     -0.46000      1.41263         0.042854      0.019662      0.286548
     -2.21721      0.05243     -9.66377        -0.009331      0.004291      0.012790
     -9.07787      3.08898     -4.14203        -0.004456      0.009126      0.007208
     -4.55248      3.04426     -4.10935        -0.004004      0.006533      0.006570
     -6.88775      6.03608      1.44507        -0.000113      0.003928      0.006661
     -2.36237      5.99136      1.47775         0.000860      0.002277      0.013051
     -9.70643     -3.40710     -4.17447        -0.007929      0.001574      0.005043
     -6.26601     -2.43139     -6.25100        -0.006235      0.008853     -0.008398
     -3.44734      7.01179     -0.63146        -0.008653      0.004133     -0.000264
     -8.60128      0.56044     -0.69658         0.032738     -0.045080      0.153652
     -4.07589      0.51572     -0.66390        -0.006770      0.005336      0.003903
     -5.63745      4.06469     -6.21856        -0.007451      0.002383     -0.001766
     -1.11206      4.01997     -6.18588        -0.005912      0.006304     -0.004690
     -9.22984     -5.93564     -0.72902        -0.013159      0.000042      0.003344
     -7.92664     -0.50291      0.05365        -0.219203      0.105011     -0.759115
     -3.39987     -0.54663      0.06640         0.002222     -0.006919      0.001263
     -9.48681      3.04707     -5.52094         0.001678     -0.004306      0.005730
     -4.96142      3.00234     -5.48826         0.001993     -0.005393      0.007101
     -5.58998     -3.49373     -5.52070         0.002924     -0.009150      0.005399
     -2.77131      5.94944      0.09884         0.001166     -0.007416      0.001442
     -0.43604      2.95762     -5.45558         0.003218     -0.007465      0.006742
     -7.51781      0.82547      1.95264         0.022822      0.047940      0.066583
     -2.21871      1.33790     -9.12375         0.004986     -0.009984     -0.003415
     -9.07936      4.37444     -3.60201         0.004626     -0.012375     -0.001875
     -4.55398      4.32972     -3.56933         0.004343     -0.012293     -0.001574
     -5.18254     -2.16636     -3.60178         0.002078     -0.009920     -0.002220
     -2.36386      7.27682      2.01777         0.003167     -0.009931     -0.003748
     -9.70792     -2.12163     -3.63446         0.006507     -0.008928      0.000225
     -7.64794     -3.24237      0.67972         0.011063     -0.005655     -0.027739
     -4.05556      6.75795     -4.80981         0.012826      0.005248     -0.017312
     -9.20950      0.30660     -4.87493         0.010569      0.003995     -0.011847
     -4.68411      0.26188     -4.84225         0.007345      0.002819     -0.010415
     -7.01939      3.25370      0.71217         0.008854      0.006196     -0.019626
     -2.49400      3.20898      0.74485         0.009133      0.005010     -0.019547
     -0.15873      0.21716     -4.80957         0.009567      0.004859     -0.016074
     -2.32932      0.89963     -5.95788        -0.001792     -0.002659      0.011114
     -9.18998      3.93617     -0.43614        -0.003807     -0.002412      0.008986
     -4.66459      3.89145     -0.40346        -0.004114     -0.002754      0.008158
     -9.81854     -2.55990     -0.46858         0.003075     -0.000377      0.000051
     -1.70077      7.39570     -5.92544        -0.005909     -0.003799      0.013526
     -6.85471      0.94435     -5.99056        -0.004057     -0.003780      0.015493
     -5.29315     -2.60462     -0.43590        -0.005834     -0.004736      0.004190
     -6.96550     -3.06190     -7.30649        -0.001305      0.006749      0.003660
     -4.14683      6.38128     -1.68695        -0.001464      0.007947      0.002339
     -9.30077     -0.07008     -1.75207         0.069725     -0.016289      0.082686
     -4.77538     -0.11480     -1.71939        -0.004486      0.008241      0.001908
     -7.11065      2.87703      3.83503        -0.001145      0.009815      0.005330
     -1.81156      3.38945     -7.24137        -0.001991      0.008354      0.003623
     -1.95671      9.32838      3.90015        -0.000700      0.010632      0.003983
     -5.34532     -1.52672     -6.82658        -0.001747      0.000430      0.008499
     -2.52665      7.91645     -1.20704        -0.000548      0.001783      0.004471
     -7.68059      1.46510     -1.27216        -0.007643     -0.067643      0.032329
     -3.15521      1.42038     -1.23948        -0.002358      0.003231      0.005844
     -4.71677      4.96935     -6.79414        -0.000325      0.003650      0.007194
     -0.19138      4.92463     -6.76146        -0.002759      0.000925      0.008424
     -8.30915     -5.03097     -1.30460         0.003500      0.012857      0.003338
     -6.52867      4.78234     -5.40650         0.001933     -0.008484     -0.006791
     -2.00328      4.73761     -5.37382         0.001030     -0.008104     -0.004175
     -7.15722     -1.71374     -5.43894         0.001733     -0.008726     -0.002118
     -4.33855      7.72944      0.18060         0.003686     -0.009689     -0.005682
     -4.96711      1.23336      0.14816         0.003947     -0.009570     -0.007673
     -0.44172      1.18864      0.18084         0.004255     -0.010711     -0.008465
     -9.49249      1.27809      0.11548        -0.002287     -0.003050     -0.027822
     -7.58965     -0.71095     -8.86598        -0.015281     -0.032914      0.093448
     -3.06426     -0.75567     -8.83330         0.011784      0.017355     -0.008480
     -9.92492      2.28087     -3.31156         0.007908      0.015315     -0.004843
     -5.39953      2.23615     -3.27888         0.006507      0.015006     -0.006154
     -7.73481      5.22797      2.27554         0.005617      0.019607     -0.004589
     -3.20942      5.18325      2.30822         0.007247      0.017911     -0.008640
     -0.87415      2.19143     -3.24620         0.009377      0.018942     -0.007657
     -6.21794     -1.00169      1.53955         0.065814     -0.035293      0.037972
     -0.91884     -0.48926     -9.53685        -0.000766     -0.009671     -0.004573
     -7.77950      2.54728     -4.01511        -0.002507     -0.009166     -0.002525
     -3.25412      2.50256     -3.98243        -0.002726     -0.008405     -0.003161
     -5.58939      5.49438      1.57199        -0.004092     -0.007979     -0.003110
     -1.06400      5.44966      1.60467        -0.008064     -0.007554     -0.005188
     -8.40806     -3.94879     -4.04755        -0.001050     -0.004505     -0.000256
     -4.40288     -2.70697     -9.47137        -0.013423      0.010922      0.005977
     -1.58421      6.73620     -3.85183        -0.011627     -0.001980     -0.007343
     -6.73815      0.28485     -3.91695        -0.000365     -0.000749     -0.009770
     -2.21277      0.24013     -3.88427        -0.007569     -0.004187      0.002186
     -4.54804      3.23195      1.67015        -0.006548     -0.005502      0.005652
     -8.92827     -2.66225     -9.50405         0.006041      0.014099      0.013864
     -9.07342      3.27667      1.63747        -0.002531     -0.012741      0.006649
     -4.79340      1.14871     -6.79008        -0.002456     -0.003604     -0.010795
     -0.26802      1.10399     -6.75740         0.000887     -0.001734      0.000558
     -7.12867      4.14054     -1.23566         0.002793      0.006353      0.004898
     -2.60329      4.09581     -1.20298        -0.003270     -0.001509      0.006096
     -4.93856      7.08764      4.35144         0.000574     -0.000727      0.004322
     -9.31879      1.19344     -6.82276         0.005091     -0.004357     -0.007366
     -7.75723     -2.35554     -1.26810        -0.000305      0.004529      0.056778
 -----------------------------------------------------------------------------------
    total drift:                               -0.001359      0.000880      0.002613
```

## Frequencies at the wave vectors that the supercell holds, in THz

(0.143, −0.286, 0.429): 1.16 1.48 1.70 2.04 2.12 2.41 2.77 2.93 3.29 3.65 3.75 4.32 4.65 5.25 5.64 6.23 6.86 7.31 8.65 8.96 9.34 9.66 10.35 11.34 11.83 13.32 14.33 14.57 16.20 17.35 18.60 21.98 24.08 27.37 29.19 30.30 30.78 32.35 33.99

(0.286, 0.429, −0.143): 1.19 1.56 1.84 2.17 2.21 2.49 2.86 3.10 3.28 3.71 3.88 4.60 4.89 5.38 5.68 6.37 6.91 7.97 8.48 8.91 9.19 9.44 10.02 11.23 11.87 13.30 14.37 14.63 16.23 17.34 18.57 21.89 23.94 27.94 29.66 30.57 30.89 31.73 33.16

(−0.429, −0.143, −0.286): 1.31 1.55 1.88 2.13 2.44 2.64 2.90 3.16 3.45 3.76 4.02 4.19 5.12 5.27 5.73 6.35 7.14 7.89 8.73 9.00 9.17 9.64 10.55 11.28 11.54 13.40 14.17 14.55 16.31 17.26 18.41 21.95 23.66 28.08 29.92 30.38 30.89 31.95 32.85
